# A swap for S14: MgTiH2N

Its self-consistent runs, the preliminary ones and those for corrections included. Energies and band edges depend on the cutoff and k-points, and different programs and functionals share no zero
| Program | Functional | Cutoff (eV) | Cell | Å³/atom | k-points | Energy (eV) | Pressure (GPa) | Largest force (eV/Å) |
| --- | --- | --- | --- | --- | --- | --- | --- | --- |
| Our DFT code | r2scan+rvv10 | 500 | Mg2Ti2N2H4 | 8.862 | 20 | −9701.16201 | 0.297 | 0.0337 |
| Our DFT code | r2scan+rvv10 | 500 | Mg2Ti2N2H4 | 8.877 | 69 | −9701.16234 | 0.001 | 0.0010 |
| Our DFT code | r2scan+rvv10 | 500 | Mg2Ti2N2H4 | 8.877 | 132 | −9701.16243 | 0.001 | 0.0033 |
| Our DFT code | r2scan+rvv10 | 500 | Mg18Ti18N18H36 | 8.877 | 8 | −87309.30937 | 0.719 | 0.0137 |
| Our DFT code | r2scan+rvv10 (spin) | 500 | Mg18Ti18N18H36 | 8.877 | 8 | −87309.30937 | 0.719 | 0.0137 |
| Our DFT code | r2scan+rvv10 | 500 | Mg18Ti18N18H36 | 8.877 | 8 | −87309.52741 | 0.311 | 0.0102 |
| Our DFT code | r2scan+rvv10 (spin) | 500 | Mg18Ti18N18H36 | 8.877 | 8 | −87309.52741 | 0.311 | 0.0102 |
| Our DFT code | r2scan+rvv10 | 500 | Ti18Mg18N18H36 | 8.877 | 8 | −87308.88994 | −0.086 | 0.0102 |
| Our DFT code | r2scan+rvv10 (spin) | 500 | Ti18Mg18N18H36 | 8.877 | 8 | −87309.15649 | 0.027 | 0.8403 |
| Our DFT code | r2scan+rvv10 (spin) | 500 | Ti18Mg18N18H36 | 8.877 | 8 | −87309.27352 | −0.216 | 0.0105 |
| Our DFT code | r2scan+rvv10 | 500 | Mg2Ti2N2H4 | 8.877 | 82 | −9701.16114 | 0.015 | 0.0067 |
| Our DFT code | r2scan+rvv10 | 500 | Mg2Ti2N2H4 | 8.877 | 77 | −9701.16241 |  |  |
| Our DFT code | r2scan+rvv10 | 500 | Mg2Ti2N2H4 | 8.877 | 207 | −9701.16234 | 0.012 | 0.0127 |
| Our DFT code | r2scan+rvv10 | 500 | Mg18Ti18N18H36 | 8.877 | 69 | −87309.52348 | 0.312 | 0.0239 |
| Our DFT code | r2scan+rvv10 | 500 | Mg18Ti18N18H36 | 8.877 | 8 | −87310.45031 | 0.016 | 0.0025 |
